# Inelastic neutron scattering: Ho2Re3H18, polymorph S32

The nominal charges in Ho2Re3H18 are Ho +3, Re +4 and H -1.

Inelastic neutron scattering of polymorph S32: peaks of a powder's coherent one-phonon spectrum at 20 K, from the learned potential's phonons, averaged over Q from 2 to 10 1/Å
A peak is a bin, 1.29 meV wide, that stands over three combined standard errors above the dip between it and any higher one. The search starts after the first bin that lies wholly above 0.1 THz, and at most the ten highest are listed.
| Energy (meV) | THz | S (fm² per meV and atom) | Standard error of S over ten batches of directions |
| --- | --- | --- | --- |
| 11.0 | 2.66 | 0.0702 | ±0.0008 |
| 43.3 | 10.48 | 0.0340 | ±0.0009 |
| 67.9 | 16.43 | 0.0308 | ±0.0008 |
| 71.8 | 17.37 | 0.0395 | ±0.0009 |
| 77.0 | 18.62 | 0.0324 | ±0.0005 |
| 93.8 | 22.68 | 0.0333 | ±0.0005 |
| 106.8 | 25.81 | 0.0359 | ±0.0005 |
| 115.8 | 28.00 | 0.0352 | ±0.0004 |
| 251.7 | 60.86 | 0.0316 | ±0.0003 |
| 258.2 | 62.42 | 0.0315 | ±0.0002 |

Limits and warnings
The bars cover the sampling alone. Incoherent scattering, absorption, scattering by several phonons and the modes' widths are left out, as is which Q and E an instrument can reach.
With the force constants interpolated between the supercell's own wave vectors, S32 has imaginary modes down to 0.82i THz, which are left out of any sum that meets them. At q = (1/2, 0, 0) in the conventional cell's reciprocal axes, interpolation gives 0.79i THz, and a supercell that holds that wave vector gives 0.81i THz. So the structure may distort when cold, and values that hang on the lowest modes are unsure.
In S32 41% of the rms force at 300 K isn't harmonic, so its values at that temperature and above are rough.
For Ho in S32 48% of the rms force isn't harmonic at 100 K, so that element's motion is rough from there.
No separate long-range electric term is added to the phonons, so the splitting of longitudinal from transverse optical modes is missing at Γ and rough near it.
Ordinary hydrogen scatters mostly incoherently, so a measured spectrum would follow its own motion instead.

Wall time and hardware
The phonons, the pair distributions and the neutron spectra together, in the learned potential, for S32 (46 atoms in the cell): 35 s on one H100 and 20 CPU cores, both shared with up to five other calculations.
